# Inelastic neutron scattering: SrCuHg3Au2I12, polymorph S34

The nominal charges in SrCuHg3Au2I12 are Sr +2, Cu +2, Hg +2, Au +1 and I -1.

Inelastic neutron scattering of polymorph S34: peaks of a powder's coherent one-phonon spectrum at 20 K, from the learned potential's phonons, averaged over Q from 2 to 10 1/Å
A peak is a bin, 0.33 meV wide, that stands over three combined standard errors above the dip between it and any higher one. The search starts after the first bin that lies wholly above 0.1 THz, and at most the ten highest are listed.
| Energy (meV) | THz | S (fm² per meV and atom) | Standard error of S over ten batches of directions |
| --- | --- | --- | --- |
| 2.2 | 0.53 | 1.4605 | ±0.0233 |
| 7.9 | 1.90 | 0.1527 | ±0.0017 |
| 11.2 | 2.71 | 0.0404 | ±0.0014 |
| 13.2 | 3.19 | 0.0902 | ±0.0013 |
| 14.9 | 3.60 | 0.1271 | ±0.0011 |
| 16.2 | 3.92 | 0.1208 | ±0.0015 |
| 17.6 | 4.25 | 0.0845 | ±0.0016 |
| 18.9 | 4.57 | 0.0960 | ±0.0015 |
| 19.6 | 4.73 | 0.0509 | ±0.0010 |
| 25.6 | 6.19 | 0.0674 | ±0.0009 |

Limits and warnings
The bars cover the sampling alone. Incoherent scattering, absorption, scattering by several phonons and the modes' widths are left out, as is which Q and E an instrument can reach.
In S34 51% of the rms force at 600 K isn't harmonic, so its values at that temperature and above are rough.
For Cu in S34 53% of the rms force isn't harmonic at 300 K, so that element's motion is rough from there.
No separate long-range electric term is added to the phonons, so the splitting of longitudinal from transverse optical modes is missing at Γ and rough near it.
Neutrons are strongly absorbed by natural Hg, and that absorption is left out.

Wall time and hardware
The phonons, the pair distributions and the neutron spectra together, in the learned potential, for S34 (38 atoms in the cell): 15 s on one H100 and 20 CPU cores, both shared with up to five other calculations.
